# An interface by DFT for S15: GeRh8Au3

Its self-consistent runs, the preliminary ones and those for corrections included. Energies and band edges depend on the program, functional, cutoff and k-points. A gap that is reported also takes in k-points off these meshes
| Program | Functional | Cutoff (eV) | Cell | Å³/atom | k-points | Energy (eV) | Band edges on its mesh (eV) | Pressure (GPa) | Largest force (eV/Å) |
| --- | --- | --- | --- | --- | --- | --- | --- | --- | --- |
| Our DFT code | r2scan | 500 | Rh16Au6Ge2 | 14.546 | 10 | −190232.21746 |  | 2.295 | 0.0832 |
| Our DFT code | r2scan | 500 | Rh16Au6Ge2 | 14.694 | 21 | −190232.27556 |  | −0.000 | 0.0034 |
| Our DFT code | r2scan | 500 | Rh16Au6Ge2 | 14.694 | 45 | −190232.28231 |  | −0.006 | 0.0452 |
| Our DFT code | r2scan | 500 | Sr1Ti1O3 | 11.909 | 14 | −7774.72252 | 9.6628 11.9259 | 0.289 | 0.0000 |
| Our DFT code | r2scan | 500 | Sr1Ti1O3 | 11.928 | 14 | −7774.72256 | 9.6415 11.9011 | −0.000 | 0.0000 |
| Our DFT code | r2scan | 500 | Sr1Ti1O3 | 11.928 | 40 | −7774.72358 | 9.6408 11.9022 | −0.006 | 0.0000 |
| Our DFT code | r2scan | 500 | O9Sr3Ti3 | 25.611 | 6 | −23321.77794 | 2.5580 3.7439 | −1.287 | 0.5703 |
| Our DFT code | r2scan | 500 | O9Sr3Ti3 | 25.611 | 10 | −23321.78180 | 2.7274 3.7466 | −1.288 | 0.5684 |
| Our DFT code | r2scan | 500 | Sr1Ti1O3 | 11.928 | 40 | −7774.72312 | 9.6367 11.9016 | −0.005 | 0.0000 |
| Our DFT code | r2scan | 500 | O9Sr3Ti3 | 25.611 | 6 | −23321.80807 | 2.5477 3.7625 | −1.011 | 0.0081 |
| Our DFT code | r2scan | 500 | Au6Rh16Ge2 | 22.280 | 21 | −190230.44440 |  | −0.932 | 0.1146 |
| Our DFT code | r2scan | 500 | Au6Rh16Ge2 | 22.280 | 36 | −190230.43587 |  | −0.932 | 0.1207 |
| Our DFT code | r2scan | 500 | Rh16Au6Ge2 | 14.694 | 162 | −190232.27873 |  | 0.042 | 0.0303 |
| Our DFT code | r2scan | 500 | Au6Rh16Ge2 | 22.577 | 21 | −190230.35122 |  | −1.717 | 0.0075 |
| Our DFT code | r2scan | 500 | O9Sr3Ti3Au6Rh16Ge2 | 19.198 | 25 | −213552.55240 |  | −1.739 | 0.7949 |
| Our DFT code | r2scan | 500 | O9Sr3Ti3Au6Rh16Ge2 | 19.198 | 49 | −213552.55283 |  | −1.750 | 0.7970 |
| Our DFT code | r2scan | 500 | O9Sr3Ti3 | 49.915 | 28 | −23321.81253 |  | −0.519 | 0.0137 |
| Our DFT code | r2scan | 500 | Au6Rh16Ge2 | 31.197 | 28 | −190230.34560 |  | −1.247 | 0.0228 |
| Our DFT code | r2scan | 500 | O9Sr3Ti3Au6Rh16Ge2 | 19.038 | 25 | −213552.68842 |  | −1.370 | 0.2139 |
| Our DFT code | r2scan | 500 | O9Sr3Ti3Au6Rh16Ge2 | 19.038 | 49 | −213552.68478 |  | −1.379 | 0.2182 |
| Our DFT code | r2scan | 500 | O9Sr3Ti3 | 49.500 | 28 | −23321.81255 |  | −0.524 | 0.0141 |
| Our DFT code | r2scan | 500 | Au6Rh16Ge2 | 30.937 | 28 | −190230.34562 |  | −1.258 | 0.0228 |
